# A search for the whole electrode reaction for S74: Li2Pb3XeO9

Its self-consistent runs, the preliminary ones and those for corrections included. Energies and band edges depend on the cutoff and k-points, and different programs and functionals share no zero
| Program | Functional | Cutoff (eV) | Cell | Å³/atom | k-points | Energy (eV) | Pressure (GPa) | Largest force (eV/Å) |
| --- | --- | --- | --- | --- | --- | --- | --- | --- |
| VASP | r2scan+rvv10 (spin) | 500 | O8 | 12.975 | 12 | −45.84282 |  | 0.6843 |
| VASP | r2scan+rvv10 (spin) | 600 | O8 | 16.455 | 12 | −46.56322 | 0.073 | 0.0369 |
| VASP | r2scan+rvv10 (spin) | 600 | O8 | 16.382 | 9 | −46.56355 | 0.006 | 0.0039 |
| VASP | r2scan+rvv10 | 500 | O8 | 16.382 | 9 | −40.87446 |  | 0.2175 |
| VASP | r2scan+rvv10 (spin) | 500 | O8 | 16.382 | 9 | −46.54379 |  | 0.1064 |
| VASP | r2scan+rvv10 (spin) | 500 | O8 | 16.382 | 9 | −46.54180 |  | 0.0977 |
| VASP | r2scan+rvv10 (spin) | 500 | O16 | 16.382 | 9 | −93.07050 |  | 0.0945 |
| VASP | r2scan+rvv10 (spin) | 500 | O16 | 16.382 | 10 | −93.08611 |  | 0.0901 |
| VASP | r2scan+rvv10 (spin) | 600 | O8 | 16.382 | 26 | −46.56329 | −0.103 | 0.0045 |
| VASP | r2scan+rvv10 (spin) | 500 | O8 | 12.975 | 24 | −45.84319 |  | 0.6848 |
| VASP | r2scan+rvv10 (spin) | 500 | O8 | 12.975 | 24 | −46.15198 |  | 0.6853 |
| VASP | r2scan+rvv10 (spin) | 500 | O16 | 12.975 | 22 | −92.15458 |  | 0.7489 |
| VASP | r2scan+rvv10 (spin) | 500 | Xe4 | 72.610 | 8 | −93.58586 |  | 0.0000 |
| VASP | r2scan+rvv10 | 600 | Xe4 | 57.810 | 4 | −93.69033 | −0.002 | 0.0000 |
| VASP | r2scan+rvv10 | 600 | Xe4 | 57.743 | 8 | −93.69119 | −0.000 | 0.0000 |
| VASP | r2scan+rvv10 | 600 | Xe4 | 57.743 | 16 | −93.69341 | −0.006 | 0.0000 |
| VASP | r2scan+rvv10 (spin) | 500 | Pb4O8 | 13.766 | 12 | −280.52126 |  | 0.0441 |
| VASP | r2scan+rvv10 | 600 | Pb4O8 | 13.588 | 16 | −280.52996 | −0.017 | 0.0040 |
| VASP | r2scan+rvv10 | 600 | Pb4O8 | 13.588 | 63 | −280.52738 | −0.107 | 0.0038 |
| VASP | r2scan+rvv10 (spin) | 500 | Li4Pb2O6 | 10.716 | 14 | −181.44897 |  | 0.0683 |
| VASP | r2scan+rvv10 | 600 | Li4Pb2O6 | 10.534 | 10 | −181.46928 | 0.095 | 0.0330 |
| VASP | r2scan+rvv10 | 600 | Li4Pb2O6 | 10.534 | 55 | −181.47523 | 0.113 | 0.0326 |
| VASP | r2scan+rvv10 (spin) | 500 | Li2O1 | 7.961 | 16 | −19.90133 |  | 0.0000 |
| VASP | r2scan+rvv10 | 600 | Li2O1 | 7.968 | 10 | −19.90801 | 0.002 | 0.0000 |
| VASP | r2scan+rvv10 | 600 | Li2O1 | 7.968 | 35 | −19.90823 | 0.003 | 0.0000 |
| VASP | r2scan+rvv10 (spin) | 500 | Li30Pb8 | 19.322 | 3 | −579.78256 |  | 0.0607 |
| VASP | r2scan+rvv10 | 600 | Li30Pb8 | 19.120 | 4 | −580.10909 | 0.016 | 0.0137 |
| VASP | r2scan+rvv10 | 600 | Li30Pb8 | 19.120 | 8 | −580.08056 | −0.078 | 0.0127 |
| VASP | r2scan+rvv10 (spin) | 500 | Li16O8 | 7.962 | 12 | −159.20865 |  | 0.0279 |
| VASP | r2scan+rvv10 | 600 | Li16O8 | 7.965 | 8 | −159.26018 | −0.021 | 0.0316 |
| VASP | r2scan+rvv10 | 600 | Li16O8 | 7.965 | 27 | −159.26097 | −0.023 | 0.0314 |
| VASP | r2scan+rvv10 (spin) | 500 | Li7Pb2 | 18.261 | 7 | −142.82864 |  | 0.0860 |
| VASP | r2scan+rvv10 | 600 | Li7Pb2 | 18.222 | 12 | −143.01987 | 0.019 | 0.0058 |
| VASP | r2scan+rvv10 | 600 | Li7Pb2 | 18.222 | 44 | −142.94911 | −0.069 | 0.0199 |
